# Self-consistent phonons for F1-1: Na4SrTe2F2

Its self-consistent runs, the preliminary ones and those for corrections included. Energies and band edges depend on the cutoff and k-points, and different programs and functionals share no zero. A gap that is reported also takes in k-points off these meshes
| Program | Functional | Cutoff (eV) | Cell | Å³/atom | k-points | Energy (eV) | Band edges on its mesh (eV) | Pressure (GPa) | Largest force (eV/Å) |
| --- | --- | --- | --- | --- | --- | --- | --- | --- | --- |
| Our DFT code | r2scan+rvv10 | 500 | Na8Sr2Te4F4 | 21.994 | 12 | −50248.32258 | 5.5099 8.5684 | 0.072 | 0.0153 |
| Our DFT code | r2scan+rvv10 | 500 | Na8Sr2Te4F4 | 22.035 | 12 | −50248.32307 | 5.5062 8.5389 | 0.007 | 0.0057 |
| Our DFT code | r2scan+rvv10 | 500 | Na8Sr2Te4F4 | 22.035 | 34 | −50248.32417 | 5.5059 8.5388 | 0.006 | 0.0056 |
| Our DFT code | r2scan+rvv10 | 500 | Na8Sr2Te4F4 | 22.035 | 16 | −50248.32433 | 5.4016 8.6724 | 0.006 | 0.0057 |
| Our DFT code | r2scan+rvv10 | 500 | Na32Sr8Te16F16 | 22.637 | 4 | −200989.83309 | 5.3018 8.3797 | −0.064 | 1.7624 |
| Our DFT code | r2scan+rvv10 | 500 | Na32Sr8Te16F16 | 22.637 | 4 | −200990.19393 | 5.3900 8.0510 | −0.355 | 1.0964 |
| Our DFT code | r2scan+rvv10 | 500 | Na32Sr8Te16F16 | 22.637 | 4 | −200990.16080 | 5.2940 8.3907 | −0.329 | 2.7679 |
| Our DFT code | r2scan+rvv10 | 500 | Na32Sr8Te16F16 | 22.637 | 4 | −200989.87102 | 5.2783 8.3423 | −0.097 | 1.5843 |
| Our DFT code | r2scan+rvv10 | 500 | Na32Sr8Te16F16 | 22.637 | 4 | −200989.93207 | 5.2206 8.3916 | −0.071 | 1.4734 |
| Our DFT code | r2scan+rvv10 | 500 | Na32Sr8Te16F16 | 22.637 | 4 | −200990.49207 | 5.2336 8.2946 | −0.222 | 1.2439 |
| Our DFT code | r2scan+rvv10 | 500 | Na32Sr8Te16F16 | 22.637 | 4 | −200990.68148 | 5.1887 8.3400 | −0.327 | 1.1996 |
| Our DFT code | r2scan+rvv10 | 500 | Na32Sr8Te16F16 | 22.637 | 4 | −200989.77790 | 5.3414 8.2377 | −0.163 | 1.5963 |
| Our DFT code | r2scan+rvv10 | 500 | Na32Sr8Te16F16 | 22.637 | 4 | −200990.04255 | 5.3202 8.1608 | −0.256 | 1.1931 |
| Our DFT code | r2scan+rvv10 | 500 | Na32Sr8Te16F16 | 22.637 | 4 | −200989.93883 | 5.2942 8.1968 | −0.146 | 1.2033 |
| Our DFT code | r2scan+rvv10 | 500 | Na32Sr8Te16F16 | 22.637 | 4 | −200989.92051 | 5.4083 8.2976 | −0.202 | 1.1809 |
| Our DFT code | r2scan+rvv10 | 500 | Na32Sr8Te16F16 | 22.637 | 4 | −200989.87345 | 5.5657 8.1771 | −0.085 | 1.6595 |
| Our DFT code | r2scan+rvv10 | 500 | Na32Sr8Te16F16 | 22.637 | 4 | −200989.68626 | 5.4408 8.3237 | −0.113 | 2.2616 |
| Our DFT code | r2scan+rvv10 | 500 | Na32Sr8Te16F16 | 22.637 | 4 | −200989.74159 | 5.4201 8.2213 | −0.102 | 1.3694 |
